# Thermal conductivity of the lattice: TiMn2Se4O2, polymorph S3

The nominal charges in TiMn2Se4O2 are Ti +4, Mn +4, Se -2 and O -2.

Thermal conductivity of the lattice of polymorph S3, from three-phonon and isotope scattering in the learned potential (phono3py, relaxation times, with the terms between branches)
| T (K) | Mean over directions (W/(m K)) | Share from coherence between branches |
| --- | --- | --- |
| 100 | 2.89 | 6% |
| 200 | 1.57 | 19% |
| 300 | 1.23 | 29% |
| 600 | 0.887 | 48% |
| 900 | 0.764 | 59% |

At 300 K, in W/(m K)
| Mean | Error bar | Along a | Along b | Along c | Mean with 30 nm grains |
| --- | --- | --- | --- | --- | --- |
| 1.2 | ±0.4 | 1.03 | 1.43 | 1.25 | 0.868 |

Sources of the error bar of S3, added in quadrature
| Source | Arithmetic | Change (W/(m K)) |
| --- | --- | --- |
| Mesh, carried on to an endless one | (1.231 − 1.006)/(∛(105/30) − 1) | 0.434 |
| Range of the constants | 1.032 − 1.006 | 0.026 |

Diffusivity κ/C and effusivity √(κC) of S3, from the mean conductivity and the harmonic heat capacity
| T (K) | κ (W/(m K)) | C (MJ/(m³ K)) | Diffusivity (mm²/s) | Effusivity (W √s/(m² K)) |
| --- | --- | --- | --- | --- |
| 100 | 2.89 | 1.22 | 2.36 | 1880 |
| 300 | 1.23 | 1.97 | 0.625 | 1560 |
| 600 | 0.887 | 2.15 | 0.413 | 1380 |

The modes of S3 at 300 K, with medians weighted by the heat carried as particles
| Median frequency (THz) | Speed (km/s) | Lifetime (ps) | Mean free path (nm) |
| --- | --- | --- | --- |
| 1.1 | 2.13 | 11 | 23 |

Anharmonicity of S3
| T (K) | Width ÷ frequency, capped at 100%, mean by heat capacity | Heat capacity in overdamped modes | Anharmonic share of the rms force |
| --- | --- | --- | --- |
| 100 | 0.7% | 0.0% | 19% |
| 300 | 2.4% | 0.0% | 26% |
| 600 | 4.9% | 0.0% | 35% |

Limits and warnings
The bar is the mean's alone, and covers the mesh and the range of the third-order constants, but those constants weren't tested against DFT for S3. It doesn't cover the harmonic supercell's size, four-phonon scattering, the shift of frequencies with temperature or defects, which may matter more.
Along the cell's longest repeat S3 conducts 1.24 W/(m K) at 300 K on the main mesh, and 0.588 on the coarser one. The main mesh is fine along that line and coarse across it, which can overstate the sound waves that run that way. So that value and the anisotropy aren't converged.
In S3 a coarser mesh changes the value at 300 K by −18%, so it isn't converged to better than that.
The potential has no spins, so magnetic order, its heat capacity and its coupling to the lattice are left out.
For Mn in S3 47% of the rms force isn't harmonic at 600 K, so that element's motion is rough from there.
No separate long-range electric term is added to the phonons, so the splitting of longitudinal from transverse optical modes is missing at Γ and rough near it.
The values are for a perfect crystal, and assume that the phase survives at each temperature.

Wall time and hardware
The test of anharmonicity, the third-order constants and phono3py's three runs, in the learned potential, for S3 (54 atoms in the cell): 1,448 s on one H100 and 20 CPU cores, both shared with up to five other calculations.
